# The removal of an element for F1-1: Na4SrTe2F2

Its self-consistent runs, the preliminary ones and those for corrections included. Energies and band edges depend on the cutoff and k-points, and different programs and functionals share no zero
| Program | Functional | Cutoff (eV) | Cell | Å³/atom | k-points | Energy (eV) | Pressure (GPa) | Largest force (eV/Å) |
| --- | --- | --- | --- | --- | --- | --- | --- | --- |
| VASP | r2scan+rvv10 (spin) | 500 | Sr2Te4F4 | 26.720 | 9 | −170.19502 |  | 0.1791 |
| VASP | r2scan+rvv10 | 600 | Sr2Te4F4 | 26.745 | 24 | −170.17386 | −0.024 | 0.0189 |
| VASP | r2scan+rvv10 (spin) | 500 | Sr2Te4F4 | 39.589 | 9 | −160.32792 |  | 0.8320 |
| VASP | r2scan+rvv10 (spin) | 600 | Sr2Te4F4 | 25.618 | 9 | −169.35628 | 3.788 | 0.8183 |
| VASP | r2scan+rvv10 (spin) | 600 | Sr2Te4F4 | 27.179 | 12 | −170.62935 | 0.457 | 0.1388 |
| VASP | r2scan+rvv10 (spin) | 600 | Sr2Te4F4 | 27.693 | 12 | −170.64959 | 0.003 | 0.0045 |
| VASP | r2scan+rvv10 (spin) | 600 | Sr2Te4F4 | 27.702 | 12 | −170.64959 | 0.006 | 0.0056 |
| VASP | r2scan+rvv10 | 600 | Sr2Te4F4 | 27.684 | 12 | −170.64948 | 0.003 | 0.0010 |
| VASP | r2scan+rvv10 | 600 | Sr2Te4F4 | 26.745 | 50 | −170.16827 | −0.065 | 0.1201 |
| VASP | r2scan+rvv10 | 600 | Sr2Te4F4 | 26.640 | 50 | −170.17923 | −0.013 | 0.0125 |
| VASP | r2scan+rvv10 | 600 | Sr2Te4F4 | 27.646 | 24 | −170.65056 | 0.006 | 0.0033 |
| VASP | r2scan+rvv10 | 600 | Sr2Te4F4 | 27.662 | 40 | −170.65073 | −0.004 | 0.0019 |
| VASP | r2scan+rvv10 (spin) | 500 | Sr1F2 | 16.284 | 10 | −38.01568 |  | 0.0000 |
| VASP | r2scan+rvv10 | 600 | Sr1F2 | 15.960 | 8 | −38.01176 | 0.040 | 0.0000 |
| VASP | r2scan+rvv10 | 600 | Sr1F2 | 15.960 | 22 | −38.01267 | 0.046 | 0.0000 |
| VASP | r2scan+rvv10 (spin) | 500 | Sr2Te4F4 | 27.470 | 9 | −172.70063 |  | 0.2077 |
| VASP | r2scan+rvv10 | 600 | Sr2Te4F4 | 26.094 | 12 | −172.69170 | −0.013 | 0.0151 |
| VASP | r2scan+rvv10 | 600 | Sr2Te4F4 | 25.736 | 12 | −172.79668 | 0.009 | 0.0267 |
| VASP | r2scan+rvv10 (spin) | 500 | Sr2Te4F4 | 27.662 | 9 | −170.67339 |  | 0.0220 |
| VASP | r2scan+rvv10 | 600 | Sr2Te4F4 | 27.703 | 9 | −170.64869 | 0.011 | 0.0070 |
| VASP | r2scan+rvv10 | 600 | Sr2Te4F4 | 27.662 | 30 | −170.65071 | 0.015 | 0.0020 |
